# A search for the first reaction for F2-2: Zn3Ga8Co

Its self-consistent runs, the preliminary ones and those for corrections included. Energies and band edges depend on the cutoff and k-points, and different programs and functionals share no zero
| Program | Functional | Cutoff (eV) | Cell | Å³/atom | k-points | Energy (eV) | Pressure (GPa) | Largest force (eV/Å) |
| --- | --- | --- | --- | --- | --- | --- | --- | --- |
| VASP | r2scan+rvv10 (spin) | 500 | Ga12Co4 | 15.299 | 6 | −190.38623 |  | 0.0238 |
| VASP | r2scan+rvv10 | 600 | Ga12Co4 | 15.113 | 9 | −190.54508 | 0.069 | 0.0193 |
| VASP | r2scan+rvv10 (spin) | 500 | Ga12Co4 | 15.113 | 18 | −190.37103 |  | 0.0376 |
| VASP | r2scan+rvv10 | 500 | Ga12Co4 | 15.113 | 18 | −190.37111 |  | 0.0372 |
| VASP | r2scan+rvv10 | 600 | Ga12Co4 | 15.113 | 30 | −190.54198 | −0.200 | 0.0331 |
| VASP | r2scan+rvv10 | 600 | O1H2 | 650.000 | 1 | −15.06425 | −0.002 | 0.0013 |
| VASP | r2scan+rvv10 | 600 | O1H2 | 650.000 | 1 | −15.06427 | −0.002 | 0.0012 |
| VASP | r2scan+rvv10 (spin) | 500 | H24O12 | 7.553 | 6 | −189.25167 |  | 0.1471 |
| VASP | r2scan+rvv10 | 600 | H24O12 | 7.623 | 6 | −189.36414 | 0.038 | 0.0126 |
| VASP | r2scan+rvv10 | 600 | H24O12 | 7.623 | 16 | −189.36346 | −0.243 | 0.0133 |
| VASP | r2scan+rvv10 (spin) | 500 | H24O12 | 7.799 | 6 | −189.14530 |  | 0.1302 |
| VASP | r2scan+rvv10 | 600 | H24O12 | 7.701 | 6 | −189.29032 | 0.011 | 0.0062 |
| VASP | r2scan+rvv10 | 600 | H24O12 | 7.701 | 18 | −189.29003 | −0.193 | 0.0065 |
| VASP | r2scan+rvv10 (spin) | 500 | H8O4 | 6.227 | 12 | −63.04217 |  | 0.1829 |
| VASP | r2scan+rvv10 | 600 | H8O4 | 6.064 | 12 | −63.09340 | 0.126 | 0.0226 |
| VASP | r2scan+rvv10 | 600 | H8O4 | 6.064 | 40 | −63.09294 | −0.169 | 0.0225 |
| VASP | r2scan+rvv10 (spin) | 500 | Zn2Ga4O8 | 10.312 | 4 | −135.75419 |  | 0.0313 |
| VASP | r2scan+rvv10 | 600 | Zn2Ga4O8 | 10.292 | 4 | −135.77089 | −0.016 | 0.0006 |
| VASP | r2scan+rvv10 | 600 | Zn2Ga4O8 | 10.292 | 10 | −135.77769 | 0.006 | 0.0007 |
| VASP | r2scan+rvv10 (spin) | 500 | Zn13Co1 | 13.869 | 12 | −125.07083 |  | 0.0993 |
| VASP | r2scan+rvv10 (spin) | 600 | Zn13Co1 | 13.640 | 16 | −124.97328 | 0.050 | 0.0011 |
| VASP | r2scan+rvv10 (spin) | 600 | Zn13Co1 | 13.644 | 16 | −124.97281 | −0.018 | 0.0057 |
| VASP | r2scan+rvv10 (spin) | 500 | Zn13Co1 | 13.640 | 44 | −125.03250 |  | 0.0547 |
| VASP | r2scan+rvv10 | 500 | Zn13Co1 | 13.640 | 44 | −125.03249 |  | 0.0621 |
| VASP | r2scan+rvv10 | 600 | Zn13Co1 | 13.640 | 76 | −125.02738 | −0.020 | 0.0459 |
